# A comparison of methods: TiSi3PbSe9 (part 1 of 2)

The nominal charges in TiSi3PbSe9 are Ti +4, Si +4, Pb +2 and Se -2.

VASP's OUTCAR for polymorph F1, relaxed in r2SCAN+D3(BJ)
  FREE ENERGIE OF THE ION-ELECTRON SYSTEM (eV)
  ---------------------------------------------------
  free  energy   TOTEN  =      -712.48272487 eV
  energy  without entropy=     -712.48272487  energy(sigma->0) =     -712.48272487
 Edisp (eV)   -6.26475
  in kB      -5.42102     0.03277    -0.30471    -0.05501    -0.09346    -0.00441
  external pressure =       -1.90 kB  Pullay stress =        0.00 kB
 VOLUME and BASIS-vectors are now :
 -----------------------------------------------------------------------------
  energy-cutoff  :      600.00
  volume of cell :     1118.72
      direct lattice vectors                 reciprocal lattice vectors
     3.640242622 -0.000293488  0.000178075     0.274710543  0.054058918  0.015939215
    -1.816024614  9.228902750 -0.001467355     0.000008630  0.108357287  0.002176238
    -1.800555178 -0.668653772 33.300146096    -0.000001469  0.000004486  0.030029909
  length of vectors
     3.640242639  9.405880794 33.355491704     0.280432358  0.108379139  0.030029909

VASP's OUTCAR for polymorph F1, relaxed in r2SCAN+D4
  FREE ENERGIE OF THE ION-ELECTRON SYSTEM (eV)
  ---------------------------------------------------
  free  energy   TOTEN  =      -711.10899389 eV
  energy  without entropy=     -711.10899389  energy(sigma->0) =     -711.10899389
  Edisp (eV):   -4.81091
  in kB      -5.23761     0.14269    -0.13130    -0.05136    -0.15152    -0.00189
  external pressure =       -1.74 kB  Pullay stress =        0.00 kB
 VOLUME and BASIS-vectors are now :
 -----------------------------------------------------------------------------
  energy-cutoff  :      600.00
  volume of cell :     1135.68
      direct lattice vectors                 reciprocal lattice vectors
     3.646070964 -0.000347604  0.000218015     0.274272026  0.053851909  0.015824423
    -1.819067975  9.266937287 -0.007760229     0.000010155  0.107914377  0.002228818
    -1.803065154 -0.694059544 33.613026640    -0.000001777  0.000024565  0.029750783
  length of vectors
     3.646070987  9.443791357 33.668506389     0.279956398  0.107937392  0.029750793

VASP's OUTCAR for polymorph F1, relaxed in r2SCAN+rVV10
  FREE ENERGIE OF THE ION-ELECTRON SYSTEM (eV)
  ---------------------------------------------------
  free  energy   TOTEN  =      -698.75986225 eV
  energy  without entropy=     -698.75986225  energy(sigma->0) =     -698.75986225
  in kB      -5.53553     0.22379    -0.19402    -0.05554    -0.12563    -0.01278
  external pressure =       -1.84 kB  Pullay stress =        0.00 kB
 VOLUME and BASIS-vectors are now :
 -----------------------------------------------------------------------------
  energy-cutoff  :      600.00
  volume of cell :     1123.30
      direct lattice vectors                 reciprocal lattice vectors
     3.646305457  0.000736824  0.000832446     0.274235610  0.054078158  0.016041245
    -1.820173020  9.226552352  0.012549204    -0.000022426  0.108375284  0.002306613
    -1.812715163 -0.710955318 33.386324963    -0.000006829 -0.000042084  0.029951116
  length of vectors
     3.646305626  9.404384914 33.443057400     0.279976675  0.108399830  0.029951147

VASP's OUTCAR for polymorph F2, relaxed in r2SCAN+D3(BJ)
  FREE ENERGIE OF THE ION-ELECTRON SYSTEM (eV)
  ---------------------------------------------------
  free  energy   TOTEN  =      -950.51828524 eV
  energy  without entropy=     -950.51828524  energy(sigma->0) =     -950.51828524
 Edisp (eV)   -8.41067
  in kB      -1.05945    -0.82083    -0.73962     0.15604    -0.02365     0.02222
  external pressure =       -0.87 kB  Pullay stress =        0.00 kB
 VOLUME and BASIS-vectors are now :
 -----------------------------------------------------------------------------
  energy-cutoff  :      600.00
  volume of cell :     1487.51
      direct lattice vectors                 reciprocal lattice vectors
     6.133239728  0.004231156 -0.002163618     0.163048910 -0.006733294 -0.004823540
     0.604179780 14.640990171 -0.014769772    -0.000049496  0.068296627 -0.006747888
     0.557617648  1.636964541 16.563931499     0.000021254  0.000060019  0.060365493
  length of vectors
     6.133241569 14.653458450 16.653961002     0.163259153  0.068629190  0.060365527

VASP's OUTCAR for polymorph F2, relaxed in r2SCAN+D4
  FREE ENERGIE OF THE ION-ELECTRON SYSTEM (eV)
  ---------------------------------------------------
  free  energy   TOTEN  =      -948.71843910 eV
  energy  without entropy=     -948.71843910  energy(sigma->0) =     -948.71843910
  Edisp (eV):   -6.51416
  in kB      -0.96358    -0.88619    -0.81953     0.03010    -0.03269     0.00906
  external pressure =       -0.89 kB  Pullay stress =        0.00 kB
 VOLUME and BASIS-vectors are now :
 -----------------------------------------------------------------------------
  energy-cutoff  :      600.00
  volume of cell :     1508.56
      direct lattice vectors                 reciprocal lattice vectors
     6.146133227  0.004253166 -0.005234484     0.162704382 -0.007126202 -0.005254112
     0.646795880 14.781500798 -0.018926537    -0.000052677  0.067645615 -0.006887376
     0.610211448  1.690922797 16.603037620     0.000051236  0.000074866  0.060220435
  length of vectors
     6.146136928 14.795657098 16.700072938     0.162945096  0.067995353  0.060220503

VASP's OUTCAR for polymorph F2, relaxed in r2SCAN+rVV10
  FREE ENERGIE OF THE ION-ELECTRON SYSTEM (eV)
  ---------------------------------------------------
  free  energy   TOTEN  =      -932.17163726 eV
  energy  without entropy=     -932.17163726  energy(sigma->0) =     -932.17163726
  in kB      -1.06046    -0.85967    -0.80394     0.02069     0.02316     0.00110
  external pressure =       -0.91 kB  Pullay stress =        0.00 kB
 VOLUME and BASIS-vectors are now :
 -----------------------------------------------------------------------------
  energy-cutoff  :      600.00
  volume of cell :     1489.15
      direct lattice vectors                 reciprocal lattice vectors
     6.135775803  0.012996740 -0.001012059     0.162990945 -0.006220889 -0.004893510
     0.558532284 14.644842410 -0.013943035    -0.000145776  0.068282398 -0.006918654
     0.561677610  1.680340325 16.571979252     0.000009831  0.000057070  0.060336702
  length of vectors
     6.135789651 14.655495963 16.666418982     0.163183008  0.068632171  0.060336730

VASP's OUTCAR for polymorph S15, relaxed in r2SCAN+D3(BJ)
  FREE ENERGIE OF THE ION-ELECTRON SYSTEM (eV)
  ---------------------------------------------------
  free  energy   TOTEN  =      -237.41544588 eV
  energy  without entropy=     -237.41544588  energy(sigma->0) =     -237.41544588
 Edisp (eV)   -2.05063
  in kB      -2.25620    -0.45635    -0.64522     0.02440    -0.10375    -0.02834
  external pressure =       -1.12 kB  Pullay stress =        0.00 kB
 VOLUME and BASIS-vectors are now :
 -----------------------------------------------------------------------------
  energy-cutoff  :      600.00
  volume of cell :      379.65
      direct lattice vectors                 reciprocal lattice vectors
     3.628920780  0.000007523 -0.000505002     0.275560485 -0.053803265 -0.026210700
     1.803122067  9.238330594 -0.006987880    -0.000005005  0.108219654 -0.034356988
     1.778660963  3.594336620 11.321392935     0.000012289  0.000064396  0.088305978
  length of vectors
     3.628920815  9.412653727 12.010696422     0.281984703  0.113542486  0.088306003

VASP's OUTCAR for polymorph S15, relaxed in r2SCAN+D4
  FREE ENERGIE OF THE ION-ELECTRON SYSTEM (eV)
  ---------------------------------------------------
  free  energy   TOTEN  =      -236.96765771 eV
  energy  without entropy=     -236.96765771  energy(sigma->0) =     -236.96765771
  Edisp (eV):   -1.57534
  in kB      -2.27947    -0.58430    -0.70346     0.02663    -0.11482    -0.02571
  external pressure =       -1.19 kB  Pullay stress =        0.00 kB
 VOLUME and BASIS-vectors are now :
 -----------------------------------------------------------------------------
  energy-cutoff  :      600.00
  volume of cell :      385.48
      direct lattice vectors                 reciprocal lattice vectors
     3.634495100  0.000238385 -0.000310037     0.275142681 -0.053632606 -0.025992948
     1.806478775  9.273155558 -0.011698757    -0.000009967  0.107797254 -0.033960704
     1.782233866  3.602075233 11.433098075     0.000007451  0.000108848  0.087429902
  length of vectors
     3.634495121  9.447482016 12.118871033     0.281523684  0.113020253  0.087429970

VASP's OUTCAR for polymorph S15, relaxed in r2SCAN+rVV10
  FREE ENERGIE OF THE ION-ELECTRON SYSTEM (eV)
  ---------------------------------------------------
  free  energy   TOTEN  =      -232.83949066 eV
  energy  without entropy=     -232.83949066  energy(sigma->0) =     -232.83949066
  in kB      -2.28763    -0.59194    -0.66741     0.02943    -0.06781    -0.03015
  external pressure =       -1.18 kB  Pullay stress =        0.00 kB
 VOLUME and BASIS-vectors are now :
 -----------------------------------------------------------------------------
  energy-cutoff  :      600.00
  volume of cell :      381.36
      direct lattice vectors                 reciprocal lattice vectors
     3.633836851 -0.000199965 -0.000273202     0.275186299 -0.053836676 -0.026059595
     1.806052755  9.239344856 -0.015911120     0.000003357  0.108172684 -0.034517098
     1.783695839  3.622345655 11.352195260     0.000006627  0.000150318  0.088039683
  length of vectors
     3.633836867  9.414221853 12.048871155     0.281611416  0.113546288  0.088039812

VASP's OUTCAR for polymorph S13, relaxed in r2SCAN+D3(BJ)
  FREE ENERGIE OF THE ION-ELECTRON SYSTEM (eV)
  ---------------------------------------------------
  free  energy   TOTEN  =      -474.81811534 eV
  energy  without entropy=     -474.81811534  energy(sigma->0) =     -474.81811534
 Edisp (eV)   -4.12429
  in kB      -4.85735     0.39058    -0.56866     0.01067     0.22457     0.01599
  external pressure =       -1.68 kB  Pullay stress =        0.00 kB
 VOLUME and BASIS-vectors are now :
 -----------------------------------------------------------------------------
  energy-cutoff  :      600.00
  volume of cell :      758.35
      direct lattice vectors                 reciprocal lattice vectors
     7.226968271  0.001257814 -0.006323473     0.138394257  0.027205747  0.032438401
    -1.797031200  9.106553881  0.029230761     0.000017353  0.109680758  0.041649540
    -1.838818512 -4.370747127 11.510781884     0.000075983 -0.000263580  0.086787126
  length of vectors
     7.226971147  9.282214130 12.449208149     0.144725163  0.117322433  0.086787559

VASP's OUTCAR for polymorph S13, relaxed in r2SCAN+D4
  FREE ENERGIE OF THE ION-ELECTRON SYSTEM (eV)
  ---------------------------------------------------
  free  energy   TOTEN  =      -473.93672003 eV
  energy  without entropy=     -473.93672003  energy(sigma->0) =     -473.93672003
  Edisp (eV):   -3.19588
  in kB      -5.14913    -0.01658    -0.70680     0.02263     0.27243     0.00598
  external pressure =       -1.96 kB  Pullay stress =        0.00 kB
 VOLUME and BASIS-vectors are now :
 -----------------------------------------------------------------------------
  energy-cutoff  :      600.00
  volume of cell :      769.25
      direct lattice vectors                 reciprocal lattice vectors
     7.240358020  0.002217618 -0.006910611     0.138137111  0.027118198  0.032164510
    -1.799160361  9.135274993  0.024829199     0.000005946  0.109354641  0.041321541
    -1.843721490 -4.390771025 11.620141564     0.000082139 -0.000217535  0.085988307
  length of vectors
     7.240361658  9.310791787 12.558099741     0.144401571  0.116901271  0.085988621

VASP's OUTCAR for polymorph S13, relaxed in r2SCAN+rVV10
  FREE ENERGIE OF THE ION-ELECTRON SYSTEM (eV)
  ---------------------------------------------------
  free  energy   TOTEN  =      -465.64704190 eV
  energy  without entropy=     -465.64704190  energy(sigma->0) =     -465.64704190
  in kB      -6.28434     1.11913    -0.34969    -0.07652     0.34050     0.00140
  external pressure =       -1.84 kB  Pullay stress =        0.00 kB
 VOLUME and BASIS-vectors are now :
 -----------------------------------------------------------------------------
  energy-cutoff  :      600.00
  volume of cell :      760.07
      direct lattice vectors                 reciprocal lattice vectors
     7.250148458  0.002624154 -0.010038792     0.137962759  0.027480739  0.032134925
    -1.807684532  9.088096725 -0.011030664     0.000017999  0.110088326  0.041776091
    -1.816292863 -4.380251797 11.543618920     0.000119995  0.000129095  0.086695812
  length of vectors
     7.250155883  9.266139818 12.479609904     0.144296803  0.117748383  0.086695991

VASP's OUTCAR for polymorph S59, relaxed in r2SCAN+D3(BJ)
  FREE ENERGIE OF THE ION-ELECTRON SYSTEM (eV)
  ---------------------------------------------------
  free  energy   TOTEN  =      -474.85776015 eV
  energy  without entropy=     -474.85776015  energy(sigma->0) =     -474.85776015
 Edisp (eV)   -3.92509
  in kB      -0.92766    -1.01711    -0.86704    -0.05577     0.08169    -0.13918
  external pressure =       -0.94 kB  Pullay stress =        0.00 kB
 VOLUME and BASIS-vectors are now :
 -----------------------------------------------------------------------------
  energy-cutoff  :      600.00
  volume of cell :      788.47
      direct lattice vectors                 reciprocal lattice vectors
     6.355035952  0.014296619 -0.013965964     0.157405041  0.007177307  0.029880421
    -0.486195816 10.493861513  0.040561993    -0.000122356  0.095126943  0.041702685
    -2.005165413 -5.178545680 11.806766746     0.000186611 -0.000318317  0.084589269
  length of vectors
     6.355067380 10.505196861 13.047519484     0.160376745  0.103866569  0.084590073

VASP's OUTCAR for polymorph S59, relaxed in r2SCAN+D4
  FREE ENERGIE OF THE ION-ELECTRON SYSTEM (eV)
  ---------------------------------------------------
  free  energy   TOTEN  =      -474.01548879 eV
  energy  without entropy=     -474.01548879  energy(sigma->0) =     -474.01548879
  Edisp (eV):   -3.01766
  in kB      -0.86244    -0.84892    -0.81520    -0.00229     0.10450    -0.18472
  external pressure =       -0.84 kB  Pullay stress =        0.00 kB
 VOLUME and BASIS-vectors are now :
 -----------------------------------------------------------------------------
  energy-cutoff  :      600.00
  volume of cell :      803.53
      direct lattice vectors                 reciprocal lattice vectors
     6.378431485  0.009751659 -0.011332936     0.156819371  0.007642332  0.029660290
    -0.520748879 10.531175217  0.039809827    -0.000071863  0.094797153  0.041124254
    -2.006768132 -5.183771549 11.945811098     0.000149013 -0.000308665  0.083602443
  length of vectors
     6.378449007 10.544117586 13.175773548     0.159782518  0.103333004  0.083603145

VASP's OUTCAR for polymorph S59, relaxed in r2SCAN+rVV10
  FREE ENERGIE OF THE ION-ELECTRON SYSTEM (eV)
  ---------------------------------------------------
  free  energy   TOTEN  =      -465.72347817 eV
  energy  without entropy=     -465.72347817  energy(sigma->0) =     -465.72347817
  in kB      -0.99818    -0.99341    -0.94007     0.00790     0.07175    -0.14204
  external pressure =       -0.98 kB  Pullay stress =        0.00 kB
 VOLUME and BASIS-vectors are now :
 -----------------------------------------------------------------------------
  energy-cutoff  :      600.00
  volume of cell :      792.03
      direct lattice vectors                 reciprocal lattice vectors
     6.363844471  0.009230010 -0.014077365     0.157192784  0.007009908  0.029489048
    -0.476356805 10.498835110  0.043541106    -0.000045976  0.095074247  0.041552874
    -1.989870572 -5.174465739 11.837134176     0.000187111 -0.000341380  0.084362132
  length of vectors
     6.363866735 10.509726461 13.071052983     0.160088457  0.103758161  0.084363030

VASP's OUTCAR for polymorph S56, relaxed in r2SCAN+D3(BJ)
  FREE ENERGIE OF THE ION-ELECTRON SYSTEM (eV)
  ---------------------------------------------------
  free  energy   TOTEN  =      -474.85054985 eV
  energy  without entropy=     -474.85054985  energy(sigma->0) =     -474.85054985
 Edisp (eV)   -3.93232
  in kB      -0.81996    -0.92078    -0.94664     0.01795    -0.06158    -0.04196
  external pressure =       -0.90 kB  Pullay stress =        0.00 kB
 VOLUME and BASIS-vectors are now :
 -----------------------------------------------------------------------------
  energy-cutoff  :      600.00
  volume of cell :      786.93
      direct lattice vectors                 reciprocal lattice vectors
     6.332402099 -0.010015219  0.003388471     0.157923652 -0.006915334 -0.031082725
     0.459839414 10.478389370  0.005081928     0.000171708  0.095445788 -0.038782518
     2.545634611  4.815468371 11.862388109    -0.000045184 -0.000038914  0.084325551
  length of vectors
     6.332410925 10.488475672 13.053169840     0.161101947  0.103024326  0.084325572

VASP's OUTCAR for polymorph S56, relaxed in r2SCAN+D4
  FREE ENERGIE OF THE ION-ELECTRON SYSTEM (eV)
  ---------------------------------------------------
  free  energy   TOTEN  =      -474.00458791 eV
  energy  without entropy=     -474.00458791  energy(sigma->0) =     -474.00458791
  Edisp (eV):   -3.02208
  in kB      -0.72641    -0.79292    -0.81398    -0.00131    -0.01530    -0.04017
  external pressure =       -0.78 kB  Pullay stress =        0.00 kB
 VOLUME and BASIS-vectors are now :
 -----------------------------------------------------------------------------
  energy-cutoff  :      600.00
  volume of cell :      801.67
      direct lattice vectors                 reciprocal lattice vectors
     6.355906048 -0.007904891 -0.003696651     0.157307021 -0.007521014 -0.030270532
     0.499994879 10.521162313 -0.015761338     0.000095898  0.094984705 -0.038229995
     2.535502839  4.818809084 11.978979112     0.000048670  0.000122655  0.083419925
  length of vectors
     6.355912039 10.533047979 13.158481531     0.160369479  0.102389628  0.083420030

VASP's OUTCAR for polymorph S56, relaxed in r2SCAN+rVV10
  FREE ENERGIE OF THE ION-ELECTRON SYSTEM (eV)
  ---------------------------------------------------
  free  energy   TOTEN  =      -465.71648430 eV
  energy  without entropy=     -465.71648430  energy(sigma->0) =     -465.71648430
  in kB      -0.41481    -0.56724    -0.84378    -0.00876    -0.05487    -0.08915
  external pressure =       -0.61 kB  Pullay stress =        0.00 kB
 VOLUME and BASIS-vectors are now :
 -----------------------------------------------------------------------------
  energy-cutoff  :      600.00
  volume of cell :      789.70
      direct lattice vectors                 reciprocal lattice vectors
     6.334564678 -0.012541102  0.007412046     0.157886945 -0.006621031 -0.030774274
     0.440364412 10.475361196  0.005527522     0.000234039  0.095472567 -0.038478404
     2.521420270  4.791954478 11.905127698    -0.000098408 -0.000040205  0.084034444
  length of vectors
     6.334581428 10.484614612 13.078702282     0.160994352  0.102935190  0.084034512

VASP's OUTCAR for polymorph S26, relaxed in r2SCAN+D3(BJ)
  FREE ENERGIE OF THE ION-ELECTRON SYSTEM (eV)
  ---------------------------------------------------
  free  energy   TOTEN  =      -712.08606504 eV
  energy  without entropy=     -712.08606504  energy(sigma->0) =     -712.08606504
 Edisp (eV)   -6.18078
  in kB      -0.49155    -1.65150    -0.40947     0.00000    -0.00000    -0.31992
  external pressure =       -0.85 kB  Pullay stress =        0.00 kB
 VOLUME and BASIS-vectors are now :
 -----------------------------------------------------------------------------
  energy-cutoff  :      600.00
  volume of cell :     1134.14
      direct lattice vectors                 reciprocal lattice vectors
     9.051766988 -5.417622004  0.000987762     0.055235523 -0.092291415  0.021176698
     9.051766988  5.417622004  0.000987762     0.055235523  0.092291415  0.021176698
    -4.433183473  0.000000000 11.563143843    -0.000009437 -0.000000000  0.086478053
  length of vectors
    10.549176022 10.549176022 12.383836692     0.109622629  0.109622629  0.086478053

VASP's OUTCAR for polymorph S26, relaxed in r2SCAN+D4
  FREE ENERGIE OF THE ION-ELECTRON SYSTEM (eV)
  ---------------------------------------------------
  free  energy   TOTEN  =      -710.76032248 eV
  energy  without entropy=     -710.76032248  energy(sigma->0) =     -710.76032248
  Edisp (eV):   -4.78828
  in kB      -0.29298    -1.59511    -0.23423     0.00000    -0.00000    -0.24402
  external pressure =       -0.71 kB  Pullay stress =        0.00 kB
 VOLUME and BASIS-vectors are now :
 -----------------------------------------------------------------------------
  energy-cutoff  :      600.00
  volume of cell :     1150.84
      direct lattice vectors                 reciprocal lattice vectors
     9.103611244 -5.422447222 -0.043115484     0.055024012 -0.092209288  0.021273394
     9.103611244  5.422447222 -0.043115484     0.055024012  0.092209288  0.021273394
    -4.514980894  0.000000000 11.678078565     0.000406297 -0.000000000  0.085787608
  length of vectors
    10.596250776 10.596250776 12.520486071     0.109465757  0.109465757  0.085788570

VASP's OUTCAR for polymorph S26, relaxed in r2SCAN+rVV10
  FREE ENERGIE OF THE ION-ELECTRON SYSTEM (eV)
  ---------------------------------------------------
  free  energy   TOTEN  =      -698.36190328 eV
  energy  without entropy=     -698.36190328  energy(sigma->0) =     -698.36190328
  in kB      -0.92989    -1.75301    -0.72559     0.00000     0.00000    -0.33850
  external pressure =       -1.14 kB  Pullay stress =        0.00 kB
 VOLUME and BASIS-vectors are now :
 -----------------------------------------------------------------------------
  energy-cutoff  :      600.00
  volume of cell :     1139.08
      direct lattice vectors                 reciprocal lattice vectors
     9.061661567 -5.423739366  0.039766573     0.055083694 -0.092187321  0.021379903
     9.061661567  5.423739366  0.039766573     0.055083694  0.092187321  0.021379903
    -4.490147806 -0.000000000 11.568524488    -0.000378698  0.000000000  0.086294461
  length of vectors
    10.560882560 10.560882560 12.409358814     0.109498017  0.109498017  0.086295292

VASP's OUTCAR for polymorph S96, relaxed in r2SCAN+D3(BJ)
  FREE ENERGIE OF THE ION-ELECTRON SYSTEM (eV)
  ---------------------------------------------------
  free  energy   TOTEN  =      -712.24308250 eV
  energy  without entropy=     -712.24308250  energy(sigma->0) =     -712.24308250
 Edisp (eV)   -5.64472
  in kB      -0.68895    -0.57218    -0.75454     0.08068    -0.01468     0.01304
  external pressure =       -0.67 kB  Pullay stress =        0.00 kB
 VOLUME and BASIS-vectors are now :
 -----------------------------------------------------------------------------
  energy-cutoff  :      600.00
  volume of cell :     1232.84
      direct lattice vectors                 reciprocal lattice vectors
     6.541493012 -0.013518034  0.000593952     0.152891101  0.010778898  0.016235053
    -0.849551817 12.121611311 -0.047347984     0.000169061  0.082577324  0.017457929
    -1.420816396 -3.287277967 15.562832592    -0.000005321  0.000250820  0.064308149
  length of vectors
     6.541507007 12.151437812 15.969554595     0.154128032  0.084402739  0.064308638

VASP's OUTCAR for polymorph S96, relaxed in r2SCAN+D4
  FREE ENERGIE OF THE ION-ELECTRON SYSTEM (eV)
  ---------------------------------------------------
  free  energy   TOTEN  =      -711.04146720 eV
  energy  without entropy=     -711.04146720  energy(sigma->0) =     -711.04146720
  Edisp (eV):   -4.35694
  in kB      -0.85469    -0.80082    -0.95161     0.12787    -0.04558     0.07002
  external pressure =       -0.87 kB  Pullay stress =        0.00 kB
 VOLUME and BASIS-vectors are now :
 -----------------------------------------------------------------------------
  energy-cutoff  :      600.00
  volume of cell :     1252.95
      direct lattice vectors                 reciprocal lattice vectors
     6.561324994 -0.005568338 -0.003720007     0.152425385  0.009918415  0.015391619
    -0.791501071 12.246970342 -0.053644675     0.000079025  0.081732604  0.017042218
    -1.364416574 -3.253216594 15.608395656     0.000036600  0.000283272  0.064130325
  length of vectors
     6.561328411 12.272637624 16.002095667     0.153521252  0.083490490  0.064130961

VASP's OUTCAR for polymorph S96, relaxed in r2SCAN+rVV10
  FREE ENERGIE OF THE ION-ELECTRON SYSTEM (eV)
  ---------------------------------------------------
  free  energy   TOTEN  =      -698.52225175 eV
  energy  without entropy=     -698.52225175  energy(sigma->0) =     -698.52225175
  in kB      -0.79047    -0.74884    -0.86838     0.09098    -0.02776     0.03580
  external pressure =       -0.80 kB  Pullay stress =        0.00 kB
 VOLUME and BASIS-vectors are now :
 -----------------------------------------------------------------------------
  energy-cutoff  :      600.00
  volume of cell :     1237.11
      direct lattice vectors                 reciprocal lattice vectors
     6.542710237 -0.012007230 -0.006706129     0.152877378  0.010273844  0.016257157
    -0.809708241 12.149036994 -0.063432603     0.000168752  0.082411494  0.017083562
    -1.440325775 -3.227564453 15.584072624     0.000066473  0.000339865  0.064244611
  length of vectors
     6.542724692 12.176155018 15.979831982     0.154082249  0.084163715  0.064245544

VASP's OUTCAR for polymorph S21, relaxed in r2SCAN+D3(BJ)
  FREE ENERGIE OF THE ION-ELECTRON SYSTEM (eV)
  ---------------------------------------------------
  free  energy   TOTEN  =      -237.41398453 eV
  energy  without entropy=     -237.41398453  energy(sigma->0) =     -237.41398453
 Edisp (eV)   -2.11530
  in kB      -0.42276    -2.11989    -0.65832    -0.00000    -0.00000    -0.02278
  external pressure =       -1.07 kB  Pullay stress =        0.00 kB
 VOLUME and BASIS-vectors are now :
 -----------------------------------------------------------------------------
  energy-cutoff  :      600.00
  volume of cell :      368.39
      direct lattice vectors                 reciprocal lattice vectors
    -0.000000000  3.628096023  0.000000000     0.032704231  0.275626663  0.000222865
    -0.045258644  0.000000000  6.641474703     0.000008450  0.000000000  0.150569027
    15.288547795 -1.814048012 -0.000857951     0.065408461  0.000000000  0.000445729
  length of vectors
     3.628096023  6.641628909 15.395793731     0.277560216  0.150569027  0.065409980

VASP's OUTCAR for polymorph S21, relaxed in r2SCAN+D4
  FREE ENERGIE OF THE ION-ELECTRON SYSTEM (eV)
  ---------------------------------------------------
  free  energy   TOTEN  =      -236.94646448 eV
  energy  without entropy=     -236.94646448  energy(sigma->0) =     -236.94646448
  Edisp (eV):   -1.62647
  in kB      -0.67252    -1.79543    -0.86099     0.00000    -0.00000    -0.00123
  external pressure =       -1.11 kB  Pullay stress =        0.00 kB
 VOLUME and BASIS-vectors are now :
 -----------------------------------------------------------------------------
  energy-cutoff  :      600.00
  volume of cell :      374.26
      direct lattice vectors                 reciprocal lattice vectors
     0.000000000  3.634101514  0.000000000     0.032575949  0.275171180  0.000182201
    -0.037528107  0.000000000  6.709702977    -0.000168091  0.000000000  0.149036954
    15.348650299 -1.817050757  0.017310978     0.065151898  0.000000000  0.000364402
  length of vectors
     3.634101514  6.709807925 15.455841586     0.277092771  0.149037048  0.065152917

VASP's OUTCAR for polymorph S21, relaxed in r2SCAN+rVV10
  FREE ENERGIE OF THE ION-ELECTRON SYSTEM (eV)
  ---------------------------------------------------
  free  energy   TOTEN  =      -232.83280498 eV
  energy  without entropy=     -232.83280498  energy(sigma->0) =     -232.83280498
  in kB      -0.66186    -1.82168    -0.81681     0.00000     0.00000     0.01833
  external pressure =       -1.10 kB  Pullay stress =        0.00 kB
 VOLUME and BASIS-vectors are now :
 -----------------------------------------------------------------------------
  energy-cutoff  :      600.00
  volume of cell :      370.36
      direct lattice vectors                 reciprocal lattice vectors
     0.000000000  3.633432376 -0.000000000     0.032669691  0.275221855  0.000337553
    -0.068813988 -0.000000000  6.660092651    -0.000538392  0.000000000  0.150142499
    15.304138566 -1.816716188  0.054878725     0.065339382  0.000000000  0.000675105
  length of vectors
     3.633432376  6.660448144 15.411687988     0.277154275  0.150143464  0.065342869

VASP's OUTCAR for polymorph S91, relaxed in r2SCAN+D3(BJ)
  FREE ENERGIE OF THE ION-ELECTRON SYSTEM (eV)
  ---------------------------------------------------
  free  energy   TOTEN  =      -474.81500431 eV
  energy  without entropy=     -474.81500431  energy(sigma->0) =     -474.81500431
 Edisp (eV)   -3.85313
  in kB      -0.83781    -0.93551    -0.83413     0.03460     0.14896    -0.15509
  external pressure =       -0.87 kB  Pullay stress =        0.00 kB
 VOLUME and BASIS-vectors are now :
 -----------------------------------------------------------------------------
  energy-cutoff  :      600.00
  volume of cell :      801.94
      direct lattice vectors                 reciprocal lattice vectors
     6.349134087 -0.009908268 -0.018584612     0.157408831 -0.008449975 -0.027253749
     0.573702716 10.610755287  0.023675899     0.000109700  0.094266584 -0.012780507
     2.146881600  1.610915344 11.900231917     0.000245607 -0.000200743  0.084014841
  length of vectors
     6.349169018 10.626279834 12.199166715     0.159974088  0.095129082  0.084015440

VASP's OUTCAR for polymorph S91, relaxed in r2SCAN+D4
  FREE ENERGIE OF THE ION-ELECTRON SYSTEM (eV)
  ---------------------------------------------------
  free  energy   TOTEN  =      -473.98669977 eV
  energy  without entropy=     -473.98669977  energy(sigma->0) =     -473.98669977
  Edisp (eV):   -2.96848
  in kB      -0.65504    -0.78398    -0.76290     0.04274     0.10805    -0.17167
  external pressure =       -0.73 kB  Pullay stress =        0.00 kB
 VOLUME and BASIS-vectors are now :
 -----------------------------------------------------------------------------
  energy-cutoff  :      600.00
  volume of cell :      814.59
      direct lattice vectors                 reciprocal lattice vectors
     6.369246743 -0.010435006 -0.014488607     0.156928616 -0.008968591 -0.026871864
     0.612023236 10.638593727  0.023473031     0.000124892  0.094018468 -0.012811274
     2.151609904  1.634957177 12.019482761     0.000188922 -0.000194421  0.083190883
  length of vectors
     6.369271770 10.656209454 12.319516062     0.159465116  0.094887389  0.083191325

VASP's OUTCAR for polymorph S91, relaxed in r2SCAN+rVV10
  FREE ENERGIE OF THE ION-ELECTRON SYSTEM (eV)
  ---------------------------------------------------
  free  energy   TOTEN  =      -465.68204341 eV
  energy  without entropy=     -465.68204341  energy(sigma->0) =     -465.68204341
  in kB      -0.39660    -0.56085    -0.64606     0.05604     0.04152    -0.08467
  external pressure =       -0.53 kB  Pullay stress =        0.00 kB
 VOLUME and BASIS-vectors are now :
 -----------------------------------------------------------------------------
  energy-cutoff  :      600.00
  volume of cell :      805.01
      direct lattice vectors                 reciprocal lattice vectors
     6.351085793 -0.008170163 -0.012623111     0.157389829 -0.008199512 -0.026673565
     0.558072676 10.613128279  0.030460345     0.000096078  0.094254224 -0.012665330
     2.107462083  1.602631261 11.942622106     0.000166113 -0.000249068  0.083737816
  length of vectors
     6.351103593 10.627834436 12.232581337     0.159844516  0.095101412  0.083738351
